# A search under pressure: Ta4Se3O19

DFT here is VASP in r²SCAN+rVV10.

S1083 at 10 GPa, as DFT relaxed it:
P1; a 4.970, b 7.658, c 8.038, α 102.0, β 95.1, γ 104.8
Ta 0.645 0.261 0.596
Ta 0.646 0.679 0.297
Ta 0.040 0.318 0.324
Ta 0.359 0.655 0.660
Se 0.026 0.954 0.609
Se 0.991 0.505 0.988
Se 0.561 0.978 0.038
O 0.585 0.503 0.674
O 0.748 0.464 0.287
O 0.383 0.061 0.655
O 0.299 0.588 0.402
O 0.653 0.819 0.542
O 0.020 0.437 0.575
O 0.230 0.589 0.880
O 0.870 0.678 0.080
O 0.326 0.082 0.025
O 0.620 0.858 0.856
O 0.752 0.139 0.394
O 0.064 0.796 0.716
O 0.331 0.242 0.417
O 0.026 0.865 0.392
O 0.884 0.117 0.104
O 0.481 0.830 0.169
O 0.722 0.333 0.885
O 0.202 0.431 0.114
O 0.941 0.139 0.707
Ta has 6 or 7 O at 1.83–2.24 Å; Se has 4 or 5 O at 1.58–1.85 Å.

VASP's OSZICAR for S1083 at 10 GPa, and the stress from its OUTCAR, to which the script adds a correction for the finite basis (the Pulay stress):
       N       E                     dE             d eps       ncg     rms          rms(c)
DAV:   1    -0.403025885725E+03   -0.40303E+03   -0.61174E+00  7556   0.157E+01    0.774E+01
DAV:   2    -0.402912452183E+03    0.11343E+00   -0.44203E-01  8828   0.434E+00    0.485E+01
DAV:   3    -0.402924463879E+03   -0.12012E-01   -0.10791E-01  9436   0.305E+00    0.136E+00
DAV:   4    -0.402915355864E+03    0.91080E-02   -0.25638E-02  9220   0.171E+00    0.698E-01
DAV:   5    -0.402915794291E+03   -0.43843E-03   -0.93518E-03  8948   0.484E-01    0.372E-01
DAV:   6    -0.402915647875E+03    0.14642E-03   -0.14194E-03  8500   0.375E-01    0.142E-01
DAV:   7    -0.402915609967E+03    0.37907E-04   -0.20848E-04  8228   0.123E-01    0.101E-01
DAV:   8    -0.402915603931E+03    0.60363E-05   -0.36721E-05  6276   0.417E-02
   1 F= -.40291560E+03 E0= -.40291560E+03  d E =-.879268E-17
  in kB      99.11468    99.02922    99.09451     0.14747    -0.03726     0.07106
  external pressure =       99.08 kB  Pullay stress =        0.00 kB

S77 at 10 GPa, as DFT relaxed it:
P1; a 6.680, b 6.912, c 7.219, α 87.9, β 80.6, γ 67.2
Ta 0.842 0.095 0.628
Ta 0.544 0.969 0.038
Ta 0.280 0.691 0.333
Ta 0.292 0.278 0.683
Se 0.053 0.635 0.048
Se 0.623 0.621 0.677
Se 0.759 0.289 0.182
O 0.565 0.080 0.582
O 0.540 0.499 0.147
O 0.607 0.392 0.744
O 0.317 0.458 0.491
O 0.483 0.727 0.505
O 0.660 0.100 0.210
O 0.360 0.203 0.935
O 0.362 0.928 0.244
O 0.150 0.484 0.221
O 0.158 0.572 0.827
O 0.873 0.593 0.626
O 0.099 0.157 0.645
O 0.824 0.302 0.390
O 0.010 0.863 0.471
O 0.789 0.686 0.092
O 0.120 0.829 0.099
O 0.482 0.788 0.856
O 0.808 0.973 0.854
O 0.952 0.261 0.010
Ta has 5 to 7 O at 1.83–2.18 Å; Se has 4 O at 1.59–1.68 Å.

VASP's OSZICAR for S77 at 10 GPa, and the stress from its OUTCAR, to which the script adds a correction for the finite basis (the Pulay stress):
       N       E                     dE             d eps       ncg     rms          rms(c)
DAV:   1    -0.403672285293E+03   -0.40367E+03   -0.58480E+00  8720   0.156E+01    0.794E+01
DAV:   2    -0.403577018998E+03    0.95266E-01   -0.41063E-01  9816   0.421E+00    0.491E+01
DAV:   3    -0.403586615186E+03   -0.95962E-02   -0.91834E-02 10128   0.268E+00    0.220E+00
DAV:   4    -0.403580256921E+03    0.63583E-02   -0.16413E-02  9968   0.135E+00    0.581E-01
DAV:   5    -0.403580615249E+03   -0.35833E-03   -0.80236E-03 10072   0.421E-01    0.318E-01
DAV:   6    -0.403580498431E+03    0.11682E-03   -0.16602E-03  9488   0.370E-01    0.132E-01
DAV:   7    -0.403580437365E+03    0.61066E-04   -0.21021E-04  9256   0.130E-01    0.941E-02
DAV:   8    -0.403580431638E+03    0.57274E-05   -0.61583E-05  8416   0.409E-02
   1 F= -.40358043E+03 E0= -.40358043E+03  d E =-.290779E-26
  in kB      97.51940    97.65513    97.55404     0.10055     0.06457     0.17008
  external pressure =       97.58 kB  Pullay stress =        0.00 kB

S113 at 10 GPa, as DFT relaxed it:
P1; a 6.633, b 7.035, c 7.153, α 87.8, β 65.6, γ 78.1
Ta 0.188 0.412 0.906
Ta 0.459 0.964 0.003
Ta 0.686 0.618 0.285
Ta 0.776 0.332 0.702
Se 0.939 0.912 0.400
Se 0.363 0.292 0.396
Se 0.231 0.854 0.695
O 0.468 0.455 0.886
O 0.355 0.732 0.471
O 0.409 0.278 0.606
O 0.699 0.519 0.529
O 0.567 0.392 0.229
O 0.451 0.867 0.751
O 0.671 0.109 0.862
O 0.625 0.739 0.060
O 0.920 0.791 0.599
O 0.880 0.152 0.439
O 0.111 0.414 0.448
O 0.923 0.415 0.842
O 0.089 0.721 0.869
O 0.996 0.527 0.166
O 0.178 0.843 0.196
O 0.739 0.881 0.328
O 0.406 0.079 0.285
O 0.105 0.072 0.685
O 0.204 0.173 0.016
Ta has 5 or 6 O at 1.84–2.18 Å, not counting any longer bonds; Se has 4 O at 1.60–1.68 Å.

VASP's OSZICAR for S113 at 10 GPa, and the stress from its OUTCAR, to which the script adds a correction for the finite basis (the Pulay stress):
       N       E                     dE             d eps       ncg     rms          rms(c)
DAV:   1    -0.403175258162E+03   -0.40318E+03   -0.59026E+00 11976   0.155E+01    0.799E+01
DAV:   2    -0.403063911781E+03    0.11135E+00   -0.44399E-01 13608   0.438E+00    0.494E+01
DAV:   3    -0.403075962092E+03   -0.12050E-01   -0.11746E-01 14152   0.306E+00    0.235E+00
DAV:   4    -0.403066647727E+03    0.93144E-02   -0.23828E-02 13672   0.158E+00    0.588E-01
DAV:   5    -0.403067147016E+03   -0.49929E-03   -0.11427E-02 13624   0.510E-01    0.319E-01
DAV:   6    -0.403066895511E+03    0.25150E-03   -0.16816E-03 12904   0.358E-01    0.124E-01
DAV:   7    -0.403066886381E+03    0.91309E-05   -0.18097E-04 12616   0.959E-02    0.710E-02
DAV:   8    -0.403066880331E+03    0.60499E-05   -0.10180E-05  6792   0.289E-02
   1 F= -.40306688E+03 E0= -.40306688E+03  d E =-.106532E-16
  in kB      97.60654    97.50222    97.45147     0.02573    -0.09391    -0.09190
  external pressure =       97.52 kB  Pullay stress =        0.00 kB

S1 at 10 GPa, as DFT relaxed it:
P1; a 6.766, b 6.812, c 7.898, α 76.3, β 89.5, γ 63.0
Ta 0.715 0.436 0.135
Ta 0.135 0.890 0.098
Ta 0.921 0.627 0.434
Ta 0.774 0.843 0.809
Se 0.601 0.358 0.533
Se 0.216 0.042 0.652
Se 0.476 0.098 0.157
O 0.227 0.117 0.184
O 0.853 0.142 0.088
O 0.569 0.009 0.985
O 0.490 0.972 0.651
O 0.454 0.697 0.154
O 0.137 0.324 0.556
O 0.183 0.057 0.860
O 0.756 0.159 0.721
O 0.935 0.752 0.629
O 0.028 0.754 0.969
O 0.644 0.931 0.336
O 0.289 0.432 0.814
O 0.774 0.236 0.391
O 0.437 0.357 0.143
O 0.673 0.564 0.542
O 0.377 0.554 0.788
O 0.744 0.575 0.904
O 0.115 0.739 0.329
O 0.898 0.532 0.231
Ta has 6 O at 1.84–2.17 Å; Se has 3 or 4 O at 1.62–1.71 Å; O–O contacts of 1.21 Å.

VASP's OSZICAR for S1 at 10 GPa, and the stress from its OUTCAR, to which the script adds a correction for the finite basis (the Pulay stress):
       N       E                     dE             d eps       ncg     rms          rms(c)
DAV:   1     0.243593262507E+04    0.24359E+04   -0.10978E+05 12792   0.176E+03
DAV:   2    -0.185963431240E+03   -0.26219E+04   -0.24413E+04 19661   0.908E+02
DAV:   3    -0.493241359761E+03   -0.30728E+03   -0.30162E+03 19112   0.283E+02
DAV:   4    -0.507658474092E+03   -0.14417E+02   -0.14310E+02 19656   0.627E+01
DAV:   5    -0.508109203409E+03   -0.45073E+00   -0.44956E+00 20096   0.113E+01
DAV:   6    -0.508124909131E+03   -0.15706E-01   -0.15685E-01 19568   0.223E+00    0.636E+01
DAV:   7    -0.414149488728E+03    0.93975E+02   -0.21068E+01 18336   0.221E+01    0.540E+01
DAV:   8    -0.404588735111E+03    0.95608E+01   -0.80255E+01 19152   0.448E+01    0.426E+01
DAV:   9    -0.417904189515E+03   -0.13315E+02   -0.78014E+01 19112   0.527E+01    0.245E+01
DAV:  10    -0.403848170718E+03    0.14056E+02   -0.34770E+01 19272   0.357E+01    0.827E+00
DAV:  11    -0.404324276401E+03   -0.47611E+00   -0.38502E+00 18432   0.888E+00    0.473E+00
DAV:  12    -0.404388267625E+03   -0.63991E-01   -0.52514E-01 21648   0.397E+00    0.515E+00
DAV:  13    -0.404411046772E+03   -0.22779E-01   -0.50783E-02 19160   0.119E+00    0.515E+00
DAV:  14    -0.404393070101E+03    0.17977E-01   -0.15661E-02 19336   0.106E+00    0.299E+00
DAV:  15    -0.404353915768E+03    0.39154E-01   -0.58829E-02 18904   0.145E+00    0.104E+00
DAV:  16    -0.404348553356E+03    0.53624E-02   -0.11566E-02 19648   0.635E-01    0.159E+00
DAV:  17    -0.404347455215E+03    0.10981E-02   -0.12250E-03 20600   0.198E-01    0.116E+00
DAV:  18    -0.404346316516E+03    0.11387E-02   -0.13001E-03 18992   0.223E-01    0.544E-01
DAV:  19    -0.404345933548E+03    0.38297E-03   -0.66114E-04 19704   0.169E-01    0.192E-01
DAV:  20    -0.404345870367E+03    0.63181E-04   -0.61609E-05 16160   0.476E-02    0.108E-01
DAV:  21    -0.404345803206E+03    0.67161E-04   -0.15249E-04 17864   0.755E-02    0.113E-01
DAV:  22    -0.404345804914E+03   -0.17080E-05   -0.11598E-05  8120   0.257E-02
   1 F= -.40434580E+03 E0= -.40434580E+03  d E =-.700089E-53  mag=     2.0000
  in kB      97.00979    97.33677    97.10742     0.16122     0.05752    -0.15054
  external pressure =       97.15 kB  Pullay stress =        0.00 kB

SeO2 at 10 GPa, as DFT relaxed it:
Pmc21; a 4.918, b 4.300, c 6.532, α 90.0, β 90.0, γ 90.0
Se 2a 0.000 0.242 0.513
Se 2b 0.500 0.361 0.897
O 2b 0.500 0.808 0.171
O 4c 0.750 0.644 0.828
O 2a 0.000 0.128 0.953
Se has 3 O at 1.64–1.79 Å.

VASP's OSZICAR for SeO2 at 10 GPa, and the stress from its OUTCAR, to which the script adds a correction for the finite basis (the Pulay stress):
       N       E                     dE             d eps       ncg     rms          rms(c)
DAV:   1    -0.111111674035E+03   -0.11111E+03   -0.26029E+00  5696   0.209E+01    0.196E+00
DAV:   2    -0.111064002082E+03    0.47672E-01   -0.18783E-01  5848   0.435E+00    0.560E-01
DAV:   3    -0.111064988416E+03   -0.98633E-03   -0.19106E-02  5296   0.784E-01    0.294E-01
DAV:   4    -0.111065146000E+03   -0.15758E-03   -0.28885E-03  6336   0.448E-01    0.950E-02
DAV:   5    -0.111065118147E+03    0.27852E-04   -0.36565E-04  6112   0.232E-01    0.277E-02
DAV:   6    -0.111065126003E+03   -0.78552E-05   -0.83651E-05  6048   0.653E-02    0.109E-02
DAV:   7    -0.111065127887E+03   -0.18843E-05   -0.66403E-06  2608   0.322E-02
   1 F= -.11106513E+03 E0= -.11106513E+03  d E =-.964072E-22
  in kB      97.93958    98.10570    98.10780     0.00000     0.00000     0.00000
  external pressure =       98.05 kB  Pullay stress =        0.00 kB

O at 10 GPa, as DFT relaxed it:
P-1; a 2.797, b 2.805, c 3.393, α 71.0, β 89.3, γ 61.7
O 2i 0.392 0.182 0.826
O–O contacts of 1.20 Å.

VASP's OSZICAR for O at 10 GPa, and the stress from its OUTCAR, to which the script adds a correction for the finite basis (the Pulay stress):
       N       E                     dE             d eps       ncg     rms          rms(c)
DAV:   1     0.281019108397E+03    0.28102E+03   -0.13799E+04 46332   0.112E+03
DAV:   2    -0.738742109206E+01   -0.28841E+03   -0.25902E+03 57021   0.581E+02
DAV:   3    -0.309736772598E+02   -0.23586E+02   -0.22815E+02 70314   0.147E+02
DAV:   4    -0.314719044076E+02   -0.49823E+00   -0.49741E+00 63475   0.279E+01
DAV:   5    -0.314839166663E+02   -0.12012E-01   -0.12009E-01 69213   0.426E+00
DAV:   6    -0.314843683833E+02   -0.45172E-03   -0.45167E-03 64358   0.872E-01    0.842E+00
DAV:   7    -0.227018413362E+02    0.87825E+01   -0.14937E+00 69649   0.192E+01    0.604E+00
DAV:   8    -0.228798008151E+02   -0.17796E+00   -0.56828E-01 73142   0.864E+00    0.290E+00
DAV:   9    -0.228277176831E+02    0.52083E-01   -0.17825E-01 75079   0.445E+00    0.145E+00
DAV:  10    -0.228586126722E+02   -0.30895E-01   -0.54167E-02 65304   0.297E+00    0.487E-01
DAV:  11    -0.228607689425E+02   -0.21563E-02   -0.59944E-03 69435   0.871E-01    0.190E-01
DAV:  12    -0.228605603673E+02    0.20858E-03   -0.53711E-04 72011   0.318E-01    0.112E-01
DAV:  13    -0.228608133720E+02   -0.25300E-03   -0.26667E-04 64514   0.203E-01    0.215E-02
DAV:  14    -0.228608215127E+02   -0.81407E-05   -0.19591E-05 65509   0.377E-02    0.104E-02
DAV:  15    -0.228608238255E+02   -0.23128E-05   -0.84024E-06 65691   0.339E-02    0.502E-03
DAV:  16    -0.228608238510E+02   -0.25514E-07   -0.60403E-07 38944   0.873E-03
   1 F= -.22860824E+02 E0= -.22860824E+02  d E =-.614258E-11  mag=     4.0000
  in kB      95.39432    95.41698    95.06080     0.47744    -0.32333    -0.24996
  external pressure =       95.29 kB  Pullay stress =        0.00 kB

Ta2O5 at 10 GPa, as DFT relaxed it:
C2/c; a 11.026, b 4.633, c 5.178, α 90.0, β 98.3, γ 90.0
Ta 8f 0.116 0.732 0.085
O 8f 0.088 0.894 0.423
O 8f 0.217 0.414 0.324
O 4e 0.000 0.437 0.250
Ta has 7 O at 1.93–2.15 Å.

VASP's OSZICAR for Ta2O5 at 10 GPa, and the stress from its OUTCAR, to which the script adds a correction for the finite basis (the Pulay stress):
       N       E                     dE             d eps       ncg     rms          rms(c)
DAV:   1    -0.303911616091E+03   -0.30391E+03   -0.55199E+00 10920   0.178E+01    0.815E+01
DAV:   2    -0.303792492190E+03    0.11912E+00   -0.40746E-01 12996   0.547E+00    0.499E+01
DAV:   3    -0.303798153470E+03   -0.56613E-02   -0.44530E-02 13324   0.217E+00    0.384E+00
DAV:   4    -0.303796086959E+03    0.20665E-02   -0.68282E-03 13948   0.666E-01    0.737E-01
DAV:   5    -0.303796130423E+03   -0.43464E-04   -0.53869E-04 13004   0.199E-01    0.882E-01
DAV:   6    -0.303796104996E+03    0.25427E-04   -0.50789E-05 12764   0.633E-02    0.444E-02
DAV:   7    -0.303796106763E+03   -0.17671E-05   -0.30035E-06  7212   0.216E-02
   1 F= -.30379611E+03 E0= -.30379611E+03  d E =-.127284E-55
  in kB      98.13832    96.13812    96.21693    -0.00000    -0.00000    -0.33542
  external pressure =       96.83 kB  Pullay stress =        0.00 kB
